# Optical properties: ZnFeNiI6, polymorph S188

The nominal charges in ZnFeNiI6 are Zn +2, Fe +2, Ni +2 and I -1.

Optical properties of ZnFeNiI6 in polymorph S188
Structure: S188 (P1), 18 atoms
Spins: collinear, with opposed sublattices, the lowest order found in this cell; U − J: Fe 2.2 eV, Ni 2.3 eV, as calculated in VASP for this composition, chosen within the range tried to match HSE06's moment
Method: independent electrons in r²SCAN+rVV10+U, shifted by 0.62 eV to HSE06's gap
Left out: excitons, local fields (not in the ±; a field response has them), transitions that need a phonon, spin–orbit coupling in the spectrum, bands over 26 eV up, transitions within an open shell
Not in the ±: the shift gives a least direct gap of 2.46 eV, above HSE06's own 2.38 at its few points (S188 (P1))


VASP, static dielectric tensor before the shift
     E(ev)        X           Y           Z          XY          YZ          ZX
    0.000000    5.486706    5.487445    5.027918    0.001337    0.080624    0.011589

VASP, HSE06's levels at the band edges (eV)
 spin component 1
 k-point     1 :       0.0000    0.0000    0.0000
  band No.  band energies     occupation
     89       2.6868      1.00000
     90       2.7534      1.00000
     91       5.4199      0.00000
     92       5.4831      0.00000
 spin component 1
 k-point     3 :       0.5000    0.0000    0.0000
  band No.  band energies     occupation
     89       2.0980      1.00000
     90       2.1517      1.00000
     91       5.0922      0.00000
     92       5.1250      0.00000

Direct transitions in r²SCAN+rVV10+U, with oscillator strengths f along x, y, z
lowest: 1.844 eV at (0, 0, 0.5) in spin 2, (I p 94%) → (Fe d 95%), f = 0.0001, 0.0000, 0.0001
lowest with f ≥ 0.05: 2.288 eV at (0.333, 0, 0) in spin 1, (I p 86%) → (Ni d 84% and I p 13%), f = 0.0012, 0.0988, 0.0869

First and highest prominent peaks of the mean ε₂ below 12 eV
3.56 eV: 1.80, I p → Ni d 46% and I p → Fe d 23%
7.34 eV: 7.79, I p → I d 21% and I p → I p 16%

Gap within each spin, in r²SCAN+U and in HSE06, both at 500 eV on a 4×2×1 mesh plus the band edges' points, with no rVV10 (eV)
spin 1: 1.75, 2.34
spin 2: 1.74, 2.38

Highest prominent peak of the loss function below 25 eV
19.9 eV: 2.84

Colour of daylight after 10 µm (CIELAB)
after the shift: L* 98, a* -25, b* 103
with no shift: L* 22, a* 63, b* 39

Values (± is the change between k-meshes, and at least the last digit)
Gap in r²SCAN+rVV10+U (eV): 1.72
Gap in HSE06 (eV): 2.34 ± 0.06
Least direct gap after the shift (eV): 2.46 ± 0.06
Gap in HSE06 with r²SCAN+U's spin–orbit change (eV): 2.08 ± 0.06
Mean electronic permittivity after the shift: 4.93 ± 0.09
Most that the missing bands could add to it, by the sum rule: 0.20
Mean permittivity with no shift: 5.33
Mean index at 589 nm: 2.347 ± 0.022
Birefringence at 589 nm without local fields: 0.125 ± 0.031
Energy at which absorption first reaches 1 per µm (eV): 2.73 ± 0.07
Absorption 0.5 eV above the least direct gap (1/µm): 5.8 ± 1.0
Ideal solar efficiency of a 500 nm film (%): 7.6 ± 0.9
Solar limit of a perfect absorber with the same gap (%): 15.7 ± 1.2

Wall time and hardware
r²SCAN+rVV10+U, self-consistent (for the spectrum), in VASP at 600 eV, 18 atoms of S188 (P1), 14 k-points, 110 bands: 1457 s on 60 CPU cores (Intel(R) Xeon(R) Processor)
r²SCAN+rVV10+U, dielectric function at the held density (for the spectrum), in VASP at 600 eV, 18 atoms of S188 (P1), 6 k-points, 280 bands: 194 s on 60 CPU cores (Intel(R) Xeon(R) Processor)
r²SCAN+rVV10+U, dielectric function at the held density (for the spectrum), in VASP at 600 eV, 18 atoms of S188 (P1), 20 k-points, 300 bands: 881 s on 60 CPU cores (Intel(R) Xeon(R) Processor)
r²SCAN+rVV10+U, dipoles at single k-points at the held density (for the spectrum), in VASP at 600 eV, 18 atoms of S188 (P1), 3 k-points, 120 bands: 98 s on 60 CPU cores (Intel(R) Xeon(R) Processor)
r²SCAN+U, self-consistent (for HSE06's gap), in VASP at 500 eV, 18 atoms of S188 (P1), 6 k-points, 120 bands: 267 s on 60 CPU cores (AMD EPYC)
r²SCAN+U, continued with the band edges' points (for HSE06's gap), in VASP at 500 eV, 18 atoms of S188 (P1), 7 k-points, 120 bands: 120 s on 60 CPU cores (AMD EPYC)
HSE06, self-consistent from converged r²SCAN+U orbitals (for HSE06's gap), in VASP at 500 eV, 18 atoms of S188 (P1), 7 k-points, 105 bands: 619 s on 60 CPU cores (AMD EPYC)
r²SCAN+U, self-consistent (for the error bar of HSE06's gap), in VASP at 500 eV, 18 atoms of S188 (P1), 4 k-points, 108 bands: 197 s on 60 CPU cores (Intel(R) Xeon(R) Processor)
r²SCAN+U, continued with the band edges' points (for the error bar of HSE06's gap), in VASP at 500 eV, 18 atoms of S188 (P1), 4 k-points, 120 bands: 72 s on 60 CPU cores (Intel(R) Xeon(R) Processor)
HSE06, self-consistent from converged r²SCAN+U orbitals (for the error bar of HSE06's gap), in VASP at 500 eV, 18 atoms of S188 (P1), 4 k-points, 105 bands: 239 s on 60 CPU cores (Intel(R) Xeon(R) Processor)
r²SCAN+U, self-consistent (for the spin–orbit change), in VASP at 500 eV, 18 atoms of S188 (P1), 4 k-points, 108 bands: 98 s on 60 CPU cores (AMD EPYC)
r²SCAN+U, continued with the band edges' points (for the spin–orbit change), in VASP at 500 eV, 18 atoms of S188 (P1), 4 k-points, 120 bands: 47 s on 60 CPU cores (AMD EPYC)
Rough PBE+U steps, only to start the orbitals of spinors (for the spin–orbit change), in VASP at 500 eV, 18 atoms of S188 (P1), 6 k-points, 215 bands: 72 s on 60 CPU cores (AMD EPYC)
r²SCAN+U with spin–orbit coupling, self-consistent (for the spin–orbit change), in VASP at 500 eV, 18 atoms of S188 (P1), 6 k-points, 215 bands: 678 s on 60 CPU cores (AMD EPYC)
r²SCAN+U with spin–orbit coupling, continued with the band edges' points (for the spin–orbit change), in VASP at 500 eV, 18 atoms of S188 (P1), 6 k-points, 215 bands: 93 s on 60 CPU cores (AMD EPYC)

Further known sources of error: the limited number of empty bands.
